# Local structure and the atoms' vibrations: K3AgSe2O6, polymorph S39

The nominal charges in K3AgSe2O6 are K +1, Ag +1, Se +4 and O -2.

Local structure and the atoms' vibrations of polymorph S39: near contacts, from the learned potential's harmonic phonons
| Pair | Contacts in the primitive cell | Mean length (Å) | Static variance (Å²) | Thermal σ² at 20 K (Å²) | At 300 K | Range of lengths (Å) | Range of σ² at 300 K |
| --- | --- | --- | --- | --- | --- | --- | --- |
| K–O | 62 | 2.830 | 0.0333 | 0.0085 | 0.0320 | 2.561 to 3.197 | 0.0110 to 0.1104 |
| Se–O | 18 | 1.689 | 0.0001 | 0.0016 | 0.0017 | 1.672 to 1.712 | 0.0016 to 0.0019 |
| Ag–O from 2.15 Å | 10 | 2.329 | 0.0104 | 0.0047 | 0.0131 | 2.146 to 2.466 | 0.0051 to 0.0275 |
| Ag–O from 2.78 Å | 1 | 2.782 | 0.0000 | 0.0092 | 0.0677 | 2.782 to 2.782 | 0.0677 to 0.0677 |

The atoms' vibrations in S39, where β is the reduced partition function ratio for a nominal isotope one unit heavier than the element's mean mass
| Element | Kinetic energy at 300 K (meV) | Mean force constant (N/m) | 1000 ln β per mass unit at 300 K | At 600 K |
| --- | --- | --- | --- | --- |
| O | 53.62 | 222 | 33.78 | 9.49 |
| K | 40.32 | 48 | 1.49 | 0.38 |
| Se | 47.11 | 612 | 4.03 | 1.13 |
| Ag | 39.54 | 67 | 0.27 | 0.07 |

Limits and warnings
The motion is harmonic, so the peaks are symmetric. These values have no error bar of their own.
With the force constants interpolated between the supercell's own wave vectors, S39 has imaginary modes down to 0.29i THz, which are left out of any sum that meets them. At q = (1/8, 0, 1/2) in the conventional cell's reciprocal axes, interpolation gives 0.29i THz, and a supercell that holds that wave vector gives 0.49 THz. So that mode is an artefact of the interpolation.
In S39 48% of the rms force at 300 K isn't harmonic, so its values at that temperature and above are rough.
No separate long-range electric term is added to the phonons, so the splitting of longitudinal from transverse optical modes is missing at Γ and rough near it.

Wall time and hardware
The phonons, the pair distributions and the neutron spectra together, in the learned potential, for S39 (36 atoms in the cell): 16 s on one H100 and 20 CPU cores, both shared with up to five other calculations.
